# A search for the voltage window for S1: EuAs3W3O18

Its self-consistent runs, the preliminary ones and those for corrections included. Energies and band edges depend on the cutoff and k-points, and different programs and functionals share no zero
| Program | Functional | Cutoff (eV) | Cell | Å³/atom | k-points | Energy (eV) | Pressure (GPa) | Largest force (eV/Å) |
| --- | --- | --- | --- | --- | --- | --- | --- | --- |
| VASP | r2scan+rvv10 (spin) | 500 | As8O20 | 12.287 | 9 | −264.60249 |  | 0.0824 |
| VASP | r2scan+rvv10 | 600 | As8O20 | 12.138 | 6 | −264.63258 | −0.054 | 0.0322 |
| VASP | r2scan+rvv10 | 600 | As8O20 | 12.138 | 18 | −264.64078 | −0.042 | 0.0330 |
| VASP | r2scan+rvv10 (spin) | 500 | W8O24 | 13.453 | 10 | −637.95511 |  | 0.4422 |
| VASP | r2scan+rvv10 | 600 | W8O24 | 12.775 | 6 | −638.16603 | −0.126 | 0.0266 |
| VASP | r2scan+rvv10 | 600 | W8O24 | 12.775 | 26 | −638.22359 | −0.136 | 0.0667 |
| VASP | r2scan+rvv10 (spin) | 500 | Eu2As2O8 | 12.292 | 8 | −181.08066 |  | 0.1109 |
| VASP | r2scan+rvv10 (spin) | 600 | Eu2As2O8 | 12.089 | 8 | −181.11244 | 0.037 | 0.0014 |
| VASP | r2scan+rvv10 (spin) | 600 | Eu2As2O8 | 12.089 | 36 | −181.11246 | −0.032 | 0.0011 |
| VASP | r2scan+rvv10 (spin) | 500 | Eu2As2O8 | 12.089 | 14 | −181.10155 |  | 0.0090 |
| VASP | r2scan+rvv10 (spin) | 500 | Eu2As2O8 | 12.089 | 14 | −181.10125 |  | 0.0091 |
| VASP | r2scan+rvv10 (spin) | 500 | Eu4As4O16 | 12.089 | 20 | −362.19256 |  | 0.0224 |
| VASP | r2scan+rvv10 (spin) | 500 | Eu2As2O8 | 12.089 | 16 | −181.10301 |  | 0.0089 |
| VASP | r2scan+rvv10 (spin) | 600 | Eu2As2O8 | 12.089 | 26 | −181.11252 | −0.092 | 0.0041 |
| VASP | r2scan+rvv10 (spin) | 500 | As8O12 | 16.687 | 10 | −209.26788 |  | 0.1628 |
| VASP | r2scan+rvv10 | 600 | As8O12 | 15.283 | 7 | −209.41393 | −0.100 | 0.0162 |
| VASP | r2scan+rvv10 | 600 | As8O12 | 15.283 | 29 | −209.41317 | −0.094 | 0.0165 |
| VASP | r2scan+rvv10 (spin) | 500 | As8O16 | 14.056 | 9 | −237.00741 |  | 0.1662 |
| VASP | r2scan+rvv10 | 600 | As8O16 | 13.370 | 6 | −237.08658 | 0.085 | 0.0132 |
| VASP | r2scan+rvv10 | 600 | As8O16 | 13.370 | 18 | −237.09270 | 0.040 | 0.0136 |
| VASP | r2scan+rvv10 (spin) | 500 | Li2As2O6 | 9.492 | 14 | −89.01656 |  | 0.0534 |
| VASP | r2scan+rvv10 | 600 | Li2As2O6 | 9.373 | 10 | −89.03248 | −0.016 | 0.0138 |
| VASP | r2scan+rvv10 | 600 | Li2As2O6 | 9.373 | 40 | −89.03263 | −0.014 | 0.0138 |
